# A swap for F1-1: V3Sn5ClO12

Its self-consistent runs, the preliminary ones and those for corrections included. Energies and band edges depend on the cutoff and k-points, and different programs and functionals share no zero
| Program | Functional | Cutoff (eV) | Cell | Å³/atom | k-points | Energy (eV) | Pressure (GPa) | Largest force (eV/Å) |
| --- | --- | --- | --- | --- | --- | --- | --- | --- |
| Our DFT code | r2scan+rvv10 (spin) | 500 | Sn15V9O36Cl3 | 13.034 | 6 | −140535.08109 | −0.276 | 0.1249 |
| Our DFT code | r2scan+rvv10 (spin) | 500 | Sn15V9O36Cl3 | 13.014 | 17 | −140535.11779 | −0.004 | 0.0047 |
| Our DFT code | r2scan+rvv10 (spin) | 500 | Sn15V9O36Cl3 | 13.014 | 39 | −140535.11151 | 0.016 | 0.2129 |
| Our DFT code | r2scan+rvv10 (spin) | 500 | Sn15V9O36Cl3 | 13.016 | 39 | −140535.14101 | −0.009 | 0.0093 |
| Our DFT code | r2scan+rvv10 (spin) | 500 | Sn15V9O36Cl3 | 13.016 | 13 | −140534.96962 | 0.280 | 0.0133 |
| Our DFT code | r2scan+rvv10 (spin) | 500 | Sn15V9O36Cl3 | 13.016 | 13 | −140534.78132 | 0.316 | 0.3855 |
| Our DFT code | r2scan+rvv10 (spin) | 500 | Sn15V9O36Cl3 | 13.016 | 13 | −140534.87993 | −0.014 | 0.0094 |
| Our DFT code | r2scan+rvv10 (spin) | 500 | Sn15V9O36Cl3 | 13.016 | 13 | −140534.72915 | 0.014 | 0.5281 |
| Our DFT code | r2scan+rvv10 (spin) | 500 | Sn15V9O36Cl3 | 13.016 | 13 | −140535.07394 | −0.117 | 0.0158 |
| Our DFT code | r2scan+rvv10 (spin) | 500 | Sn15V9O36Cl3 | 13.016 | 13 | −140534.96153 | −0.099 | 0.4746 |
| Our DFT code | r2scan+rvv10 (spin) | 500 | Sn15V9O36Cl3 | 13.016 | 57 | −140535.17061 | −0.005 | 0.1253 |
| Our DFT code | r2scan+rvv10 (spin) | 500 | Sn15V9O36Cl3 | 13.016 | 39 | −140535.14101 |  |  |
| Our DFT code | r2scan+rvv10 (spin) | 500 | Sn15V9O36Cl3 | 13.016 | 9 | −140535.14089 | −0.004 | 0.0504 |
| Our DFT code | r2scan+rvv10 (spin) | 500 | Sn15V9O36Cl3 | 13.016 | 98 | −140535.12877 | −0.113 | 0.0285 |
| Our DFT code | r2scan+rvv10 (spin) | 500 | Sn15V9O36Cl3 | 13.016 | 98 | −140534.99510 | 0.285 | 0.0894 |
| Our DFT code | r2scan+rvv10 (spin) | 500 | Sn15V9O36Cl3 | 13.016 | 13 | −140535.09024 | −0.022 | 0.0098 |
| Our DFT code | r2scan+rvv10 (spin) | 500 | Sn15V9O36Cl3 | 13.016 | 98 | −140535.12660 | −0.024 | 0.0796 |
